# The study of self-trapping for F3-1: Th4Sc2Pd2O13

Its other runs
| Program | Run | Functional | Cutoff or basis | Atoms | k-mesh | Energy (eV) | Levels round the gap (eV) |
| --- | --- | --- | --- | --- | --- | --- | --- |
| VASP | supercell | pbesol | 300 eV | 63 | one point | −573.04359 | 5.451 5.460 7.566 7.667 |
| VASP | supercell | r2scan+rvv10 | 420 eV | 63 | one point | −1519.84824 | 5.048 5.058 7.514 7.620 |
| VASP | supercell distorted for a carrier | pbesol | 300 eV | 63 | one point | −572.77919 | 5.658 5.960 7.551 7.631 |
| VASP | supercell distorted for a carrier | pbesol | 300 eV | 63 | one point | −572.77255 | 5.660 5.968 7.551 7.630 |
| VASP | supercell distorted for a carrier | pbesol | 300 eV | 63 | one point | −572.73767 | 5.684 5.998 7.546 7.624 |
| VASP | supercell distorted for a carrier | pbesol | 300 eV | 63 | one point | −572.15685 | 5.368 5.861 7.465 7.568 |
| VASP | supercell distorted for a carrier | pbesol | 300 eV | 63 | one point | −572.76389 | 5.667 5.975 7.552 7.631 |
| VASP | supercell distorted for a carrier | pbesol | 300 eV | 63 | one point | −572.74125 | 5.682 5.995 7.542 7.620 |
| VASP | supercell distorted for a carrier | pbesol | 300 eV | 63 | one point | −572.76950 | 5.666 5.971 7.547 7.626 |
| VASP | supercell distorted for a carrier | r2scan+rvv10 | 420 eV | 63 | one point | −1519.55683 | 5.308 5.616 7.495 7.577 |
| VASP | supercell | pbesol | 300 eV | 63 | one point | −573.04147 | 5.453 5.468 7.567 7.670 |
| VASP | supercell distorted for a carrier | pbesol | 300 eV | 63 | one point | −572.90460 | 5.668 5.691 7.595 7.818 |
| VASP | supercell distorted for a carrier | pbesol | 300 eV | 63 | one point | −572.91490 | 5.669 5.692 7.585 7.816 |
| VASP | supercell distorted for a carrier | pbesol | 300 eV | 63 | one point | −572.71224 | 5.806 5.837 7.569 7.850 |
| VASP | supercell distorted for a carrier | r2scan+rvv10 | 420 eV | 63 | one point | −1519.50548 | 5.436 5.464 7.511 7.800 |
